# Phonons of CsZnF3 in DFT: Cs3MgZnNiF9

Calculated with VASP (r²SCAN+rVV10) and phonopy.

## The displacements

| Run | Atom | Displacement (Å) | Energy above the undisplaced cell (meV) | Restoring force over displacement (eV/Å²) | Electronic steps |
| --- | --- | --- | --- | --- | --- |
| 1 | F 1 | 0.0119 −0.0069 0.0145 | 1.94 | 6.141 | 13 |
| 2 | F 1 | 0.0000 −0.0138 −0.0145 | 0.92 | 2.326 | 14 |
| 3 | F 13 | 0.0119 −0.0069 0.0145 | 1.59 | 4.361 | 14 |
| 4 | F 13 | 0.0000 −0.0138 −0.0145 | 2.22 | 6.928 | 14 |
| 5 | Zn 37 | 0.0000 −0.0138 −0.0145 | 3.20 | 13.940 | 13 |
| 6 | Zn 41 | 0.0000 −0.0138 −0.0145 | 2.67 | 11.153 | 14 |
| 7 | Cs 49 | 0.0000 −0.0138 −0.0145 | 1.04 | 2.900 | 14 |
| 8 | Cs 53 | 0.0000 −0.0138 −0.0145 | 1.44 | 2.862 | 13 |
| 9 | F 13 | −0.0119 0.0069 −0.0145 | 1.62 | 4.520 | 14 |
| 10 | F 13 | −0.0000 0.0138 0.0145 | 1.56 | 7.448 | 13 |
| 11 | Zn 41 | −0.0000 0.0138 0.0145 | 2.43 | 10.261 | 13 |
| 12 | Cs 53 | −0.0000 0.0138 0.0145 | 0.61 | 2.841 | 14 |
| 13 | F 1 | −0.0119 0.0069 −0.0145 | 1.94 | 6.149 | 14 |
| 14 | F 1 | −0.0000 0.0138 0.0145 | 0.92 | 2.321 | 14 |
| 15 | Zn 37 | −0.0000 0.0138 0.0145 | 3.20 | 13.939 | 12 |
| 16 | Cs 49 | −0.0000 0.0138 0.0145 | 1.04 | 2.909 | 15 |

## The run that the report quotes

```
DAV:   6    -0.688032090036E+03   -0.48736E-03   -0.17240E-02  1184   0.140E+00    0.188E-01
DAV:   7    -0.688032147217E+03   -0.57181E-04   -0.26849E-03   928   0.543E-01    0.149E-01
DAV:   8    -0.688032070287E+03    0.76930E-04   -0.68028E-04   952   0.410E-01    0.105E-01
DAV:   9    -0.688032086288E+03   -0.16000E-04   -0.60672E-04  1168   0.248E-01    0.348E-02
DAV:  10    -0.688031988261E+03    0.98027E-04   -0.14952E-04  1008   0.222E-01    0.161E-02
DAV:  11    -0.688031954002E+03    0.34259E-04   -0.36346E-05   856   0.168E-01    0.119E-02
DAV:  12    -0.688031954553E+03   -0.55084E-06   -0.17010E-05   720   0.378E-02
   1 F= -.68803195E+03 E0= -.68803195E+03  d E =-.166820E-20
```

```
  FREE ENERGIE OF THE ION-ELECTRON SYSTEM (eV)
  ---------------------------------------------------
  free  energy   TOTEN  =      -688.03195455 eV

  energy  without entropy=     -688.03195455  energy(sigma->0) =     -688.03195455
 POSITION                                       TOTAL-FORCE (eV/Angst)
 -----------------------------------------------------------------------------------
      3.06803     -3.54266      7.44043         0.000000      0.005420     -0.002632
     -3.06803     -3.54266      7.44043         0.000000      0.005865     -0.002989
     -0.00000     -5.31399      0.00000         0.000004     -0.003076     -0.000916
     -0.00000     -8.85665      7.44043        -0.000004     -0.003076     -0.000916
     -1.53402     -2.65700      0.00000        -0.001106      0.000513      0.000183
     -1.53402     -6.19966      7.44043         0.006177     -0.001804     -0.006827
      1.53402     -7.97099      0.00000         0.006415     -0.001850     -0.006972
     -4.60205     -7.97099      0.00000        -0.000595      0.000270     -0.000182
      1.53402     -2.65700      0.00000        -0.006177     -0.001804     -0.006827
      1.53402     -6.19966      7.44043         0.001106      0.000513      0.000183
      4.60205     -7.97099      0.00000        -0.006415     -0.001850     -0.006972
     -1.53402     -7.97099      0.00000         0.000595      0.000270     -0.000182
      3.06804     -3.30861      2.39118         0.000000      0.073846      0.052998
     -3.06803     -3.30861      2.39118         0.000000      0.009417      0.008471
      0.00000     -5.07994     -5.04926         0.000168      0.007434      0.008188
      0.00000     -8.62260      2.39118        -0.000168      0.007434      0.008188
      1.73672     -8.08801     -5.04926         0.018412     -0.000665      0.031393
      1.73672    -11.63067      2.39118         0.007550     -0.002357      0.009096
      4.80475     -6.31668      2.39118         0.008572     -0.007344      0.006872
     -1.33132     -6.31668      2.39118         0.006543     -0.005977      0.007817
     -1.73672     -8.08801     -5.04926        -0.007550     -0.002357      0.009096
     -1.73672    -11.63067      2.39118        -0.018412     -0.000665      0.031393
      1.33132     -6.31668      2.39118        -0.008572     -0.007344      0.006872
     -4.80475     -6.31668      2.39118        -0.006543     -0.005977      0.007817
      1.73672     -2.53997      5.04926        -0.003590      0.007469      0.013884
      1.73672     -6.08263     12.48969         0.007133      0.005832     -0.007472
      4.80475     -7.85396      5.04926         0.007600      0.001884     -0.008964
     -1.33132     -7.85396      5.04926         0.005534      0.000521     -0.009958
     -1.73672     -2.53997      5.04926        -0.007133      0.005832     -0.007472
     -1.73672     -6.08263     12.48969         0.003590      0.007469      0.013884
      1.33132     -7.85396      5.04926        -0.007600      0.001884     -0.008964
     -4.80475     -7.85396      5.04926        -0.005534      0.000521     -0.009958
      3.06803    -10.86204      5.04926         0.000000     -0.007779     -0.008068
     -3.06804    -10.86204      5.04926         0.000000      0.065341      0.042078
     -0.00000     -5.54805      5.04926        -0.000201     -0.009256     -0.008674
     -0.00000     -9.09071     12.48969         0.000201     -0.009256     -0.008674
      3.06803     -8.84286     -3.70573         0.000000     -0.125001     -0.265937
     -3.06803     -1.77133      3.72022         0.000000     -0.002788     -0.001680
      0.00000     -3.54266     -3.72022        -0.001408      0.003490      0.000063
     -0.00000     -7.08532      3.72022         0.001408      0.003490      0.000063
      3.06803     -8.85665     -0.99441        -0.000000     -0.024400      0.063059
     -3.06803     -8.85665     -0.99441        -0.000000     -0.003847      0.007057
     -0.00000     -3.54266     -0.99441         0.002153      0.003753      0.010111
     -0.00000     -7.08532      6.44602        -0.002153      0.003753      0.010111
      3.06803     -5.31399      8.43484         0.000000     -0.003720     -0.006232
     -3.06803     -5.31399      8.43484        -0.000000     -0.023384      0.048728
     -0.00000     -7.08532      0.99441        -0.002111      0.003730     -0.003339
     -0.00000    -10.62798      8.43484         0.002111      0.003730     -0.003339
      0.00000     -0.00000      0.00000         0.003047     -0.003606      0.001529
     -0.00000     -3.54266      7.44043        -0.003047     -0.003606      0.001529
      3.06803     -5.31399      0.00000         0.000000      0.009967      0.009638
     -3.06803     -5.31399      0.00000         0.000000      0.001371      0.000743
     -0.00000     -3.54266      2.67633         0.010457      0.002435      0.027080
     -0.00000     -7.08532     10.11676        -0.010457      0.002435      0.027080
      3.06803     -8.85665      2.67633        -0.000000      0.000668      0.029399
     -3.06803     -8.85665      2.67633        -0.000000      0.005376      0.021196
     -0.00000     -7.08532     -2.67633        -0.010538      0.002348     -0.029600
     -0.00000    -10.62798      4.76410         0.010538      0.002348     -0.029600
      3.06803     -5.31399      4.76410         0.000000      0.005449     -0.035293
     -3.06803     -5.31399      4.76410         0.000000      0.000713     -0.027159
 -----------------------------------------------------------------------------------
    total drift:                                0.000021      0.002376      0.000016
```

## Frequencies at the wave vectors that the supercell holds, in THz

(0.000, 0.500, 0.500): 1.64 1.76 1.85 1.91 1.93 2.22 2.23 2.50 2.59 2.86 2.89 3.10 3.38 3.82 4.11 4.21 4.26 4.43 4.61 5.00 5.15 5.44 5.91 5.95 6.06 6.14 6.83 7.17 7.21 7.30 7.35 8.12 8.32 8.71 8.88 9.35 10.04 10.31 10.48 10.94 10.98 12.54 12.75 13.00 13.74

Further known sources of error: the phonons' missing dipole–dipole term.
